# Powder patterns and thermal motion: SrCuHg3Au2I12, polymorph S34

DFT here is VASP in r²SCAN+rVV10.

The nominal charges in SrCuHg3Au2I12 are Sr +2, Cu +2, Hg +2, Au +1 and I -1.

Conventional cell of polymorph S34 at 300 K, from DFT's static cell and the learned potential's expansion by zero-point and thermal motion together
| Space group | a (Å) | b | c | α (°) | β | γ |
| --- | --- | --- | --- | --- | --- | --- |
| P1 | 4.445 | 16.690 | 21.155 | 104.0 | 93.5 | 92.5 |

Its highest X-ray peaks from 2θ = 3.1° to 70°, simulated for a wavelength of 1.5406 Å and lines 0.12° wide, each given by the reflection that adds the most at its top, and how far the learned potential's own cell would shift that
| h k l | d (Å) | 2θ (°) | Peak's height (highest = 100) | Shift in 2θ (°) |
| --- | --- | --- | --- | --- |
| 0 0 1 | 20.473 | 4.31 | 100 | −0.01 |
| 0 2 −2 | 7.268 | 12.17 | 100 | 0.14 |
| 1 0 −3 | 3.847 | 23.10 | 58 | 0.36 |
| −1 1 3 | 3.673 | 24.21 | 39 | 0.35 |
| 0 4 −4 | 3.634 | 24.48 | 38 | 0.29 |
| 1 1 −4 | 3.487 | 25.52 | 57 | 0.36 |

Mean square displacements in S34 at 300 K, in the learned potential (Å²)
| Cu | Sr | I | Au | Hg |
| --- | --- | --- | --- | --- |
| 0.0459 | 0.0265 | 0.0364 | 0.0365 | 0.0520 |

Limits and warnings
Texture, absorption, anomalous scattering and diffuse scattering are left out.
Neutrons are strongly absorbed by natural Hg, and that absorption is left out.
In S34 51% of the rms force at 600 K isn't harmonic, so its values at that temperature and above are rough.
For Cu in S34 53% of the rms force isn't harmonic at 300 K, so that element's motion is rough from there.
No separate long-range electric term is added to the phonons, so the splitting of longitudinal from transverse optical modes is missing at Γ and rough near it.




Further known sources of error: the form of the fit or interpolation; the mesh of k-points or wave vectors.